# Phonons of Ce in DFT: CeTm3Ga2

Calculated with VASP (r²SCAN+rVV10) and phonopy.

## The displacements

| Run | Atom | Displacement (Å) | Energy above the undisplaced cell (meV) | Restoring force over displacement (eV/Å²) | Electronic steps |
| --- | --- | --- | --- | --- | --- |
| 1 | Ce 1 | 0.0000 0.0141 0.0141 | 1.07 | 5.292 | 22 |
| 2 | Ce 1 | 0.0000 −0.0141 −0.0141 | 1.06 | 5.325 | 20 |

## The run that the report quotes

```
DAV:  14    -0.826614587947E+03   -0.45347E-04   -0.56435E-04 17184   0.501E-02    0.927E-02
DAV:  15    -0.826614579904E+03    0.80424E-05   -0.14219E-04 18632   0.299E-02    0.823E-02
DAV:  16    -0.826614566222E+03    0.13683E-04   -0.48551E-05 17440   0.183E-02    0.618E-02
DAV:  17    -0.826614559868E+03    0.63542E-05   -0.31287E-05 17520   0.122E-02    0.428E-02
DAV:  18    -0.826614555050E+03    0.48172E-05   -0.21905E-05 13920   0.110E-02    0.317E-02
DAV:  19    -0.826614551532E+03    0.35182E-05   -0.43136E-06 12664   0.568E-03    0.193E-02
DAV:  20    -0.826614550791E+03    0.74147E-06   -0.18925E-06 11752   0.461E-03
   1 F= -.82661455E+03 E0= -.82651892E+03  d E =-.191268E+00
```

```
  FREE ENERGIE OF THE ION-ELECTRON SYSTEM (eV)
  ---------------------------------------------------
  free  energy   TOTEN  =      -826.61455079 eV

  energy  without entropy=     -826.42328242  energy(sigma->0) =     -826.51891660
 POSITION                                       TOTAL-FORCE (eV/Angst)
 -----------------------------------------------------------------------------------
      2.31074      2.29659      2.29659         0.000000      0.075311      0.075311
      2.31074      4.62147      4.62147         0.000000     -0.024558     -0.024558
      2.31074      6.93221      6.93221         0.000000     -0.025032     -0.025032
      4.62147      2.31074      4.62147        -0.013478     -0.000168     -0.010663
      4.62147      4.62147      6.93221         0.000480      0.003772      0.003611
      4.62147      6.93221      9.24294         0.014405     -0.011111     -0.000220
      6.93221      2.31074      6.93221        -0.014405     -0.000220     -0.011111
      6.93221      4.62147      9.24294         0.013478     -0.010663     -0.000168
      6.93221      6.93221     11.55368        -0.000480      0.003611      0.003772
      4.62147      4.62147      2.31074        -0.013478     -0.010663     -0.000168
      4.62147      6.93221      4.62147         0.000480      0.003611      0.003772
      4.62147      9.24294      6.93221         0.014405     -0.000220     -0.011111
      6.93221      4.62147      4.62147         0.002242      0.001242      0.001242
      6.93221      6.93221      6.93221        -0.002858      0.001009      0.001009
      6.93221      9.24294      9.24294         0.000070     -0.001148     -0.001148
      9.24294      4.62147      6.93221         0.000000      0.003251      0.002923
      9.24294      6.93221      9.24294         0.000000     -0.000805     -0.001258
      9.24294      9.24294     11.55368         0.000000     -0.001088     -0.001392
      6.93221      6.93221      2.31074        -0.014405     -0.011111     -0.000220
      6.93221      9.24294      4.62147         0.013478     -0.000168     -0.010663
      6.93221     11.55368      6.93221        -0.000480      0.003772      0.003611
      9.24294      6.93221      4.62147         0.000000      0.002923      0.003251
      9.24294      9.24294      6.93221         0.000000     -0.001258     -0.000805
      9.24294     11.55368      9.24294         0.000000     -0.001392     -0.001088
     11.55368      6.93221      6.93221         0.002858      0.001009      0.001009
     11.55368      9.24294      9.24294        -0.000070     -0.001148     -0.001148
     11.55368     11.55368     11.55368        -0.002242      0.001242      0.001242
 -----------------------------------------------------------------------------------
    total drift:                                0.000000      0.000024      0.000024
```

## Frequencies at the wave vectors that the supercell holds, in THz

(−0.333, −0.333, −0.333): 1.42 1.42 3.96

(−0.333, 0.000, −0.333): 2.24 2.24 3.62

(0.000, 0.333, −0.333): 2.27 3.90 4.16
